# The study of a defect in HSE06 for S12: CaTi2V4O15

Its self-consistent runs, the preliminary ones and those for corrections included. Energies and band edges depend on the cutoff and k-points, and different programs and functionals share no zero. A gap that is reported also takes in k-points off these meshes
| Program | Functional | Cutoff (eV) | Cell | Å³/atom | k-points | Energy (eV) | Band edges on its mesh (eV) | Pressure (GPa) | Largest force (eV/Å) |
| --- | --- | --- | --- | --- | --- | --- | --- | --- | --- |
| Our DFT code | r2scan+rvv10 | 500 | Ca1Ti2V4O15 | 14.187 | 13 | −27041.13042 | 3.4550 6.3420 | 0.135 | 0.0537 |
| Our DFT code | r2scan+rvv10 | 500 | Ca1Ti2V4O15 | 14.204 | 13 | −27041.13110 | 3.4442 6.3257 | −0.004 | 0.0072 |
| Our DFT code | r2scan+rvv10 | 500 | Ca1Ti2V4O15 | 14.204 | 40 | −27041.13102 | 3.4512 6.3308 | −0.004 | 0.0072 |
| Our DFT code | r2scan (the frozen core as stored) | 500 | Ca1Ti2V4O15 | 14.204 | 13 | −27051.06568 | 3.4517 6.3345 | 0.791 | 0.0658 |
| Our DFT code | r2scan (the frozen core as stored) | 500 | Ca1Ti2V4O15 | 14.204 | 40 | −27051.06560 | 3.4587 6.3399 | 0.792 | 0.0658 |
| Our DFT code | r2scan (the frozen core as stored) | 500 | Ca1Ti2V4O15 | 14.204 | 40 | −27051.06560 | 3.4587 6.3399 |  |  |
| Our DFT code | hse06 (the frozen core as stored) | 500 | Ca1Ti2V4O15 | 14.204 | 13 | −26989.42343 | 2.8065 6.7900 |  |  |
| Our DFT code | r2scan (the frozen core as stored) | 500 | Ca1Ti2V4O15 | 14.204 | 25 | −27051.06566 | 3.4517 6.3345 | 0.792 | 0.0658 |
| VASP | r2scan | 420 | Ca1Ti2V4O15 | 14.204 | 25 | −240.79681 |  | 0.379 | 0.7867 |
| VASP | r2scan+rvv10 | 420 | Ca1Ti2V4O15 | 14.204 | 25 | −235.59585 |  | −0.455 | 0.8456 |
| Our DFT code | r2scan | 500 | Ca1Ti2V4O15 | 14.204 | 13 | −27051.05860 | 3.4539 6.3374 | 0.834 | 0.0589 |
| Our DFT code | r2scan | 500 | Ca1Ti2V4O15 | 14.204 | 40 | −27051.05852 | 3.4609 6.3427 | 0.834 | 0.0589 |
| Our DFT code | r2scan | 500 | Ca1Ti2V4O15 | 14.204 | 13 | −27051.05860 | 3.4539 6.3374 |  |  |
| Our DFT code | r2scan | 500 | Ca1Ti2V4O15 | 14.204 | 15 | −27051.05849 | 3.4543 6.3374 |  |  |

Its other runs
| Program | Run | Functional | Cutoff or basis | Atoms | k-mesh | Charge | Energy (eV) | Levels round the gap (eV) |
| --- | --- | --- | --- | --- | --- | --- | --- | --- |
| VASP | supercell | pbesol | 300 eV | 88 | one point |  | −770.65511 | −0.219 −0.218 2.393 2.427 |
| VASP | supercell | pbesol | 300 eV | 88 | one point | -1 | −764.84546 | −0.261 −0.239 2.325 2.350 |
| VASP | supercell | pbesol | 300 eV | 88 | one point | +1 | −764.25695 | −0.375 −0.352 −0.346 2.275 |
| VASP | supercell | pbesol | 300 eV | 88 | one point | +1 | −764.25623 | −0.376 −0.351 −0.347 2.276 |
| VASP | supercell | pbesol | 300 eV | 88 | one point | +1 | −764.98761 | −0.263 −0.239 1.985 2.263 |
| VASP | supercell | pbesol | 300 eV | 88 | one point | +3 | −763.45665 | −0.481 −0.464 −0.439 −0.431 |
| VASP | supercell | pbesol | 300 eV | 88 | one point | +3 | −763.45553 | −0.479 −0.466 −0.439 −0.432 |
| VASP | supercell | pbesol | 300 eV | 88 | one point | +3 | −764.40265 | −0.382 −0.354 −0.336 1.984 |
| VASP | supercell | pbesol | 300 eV | 88 | one point | -1 | −764.84564 | −0.260 −0.238 2.324 2.347 |
| VASP | supercell | pbesol | 300 eV | 88 | one point |  | −764.59584 | −0.342 −0.333 2.306 2.337; −0.304 −0.277 −0.261 2.302 |
| VASP | supercell | pbesol | 300 eV | 88 | one point |  | −764.58083 | −0.342 −0.329 2.304 2.337; −0.301 −0.278 −0.256 2.301 |
| VASP | supercell | pbesol | 300 eV | 88 | one point |  | −764.59430 | −0.342 −0.329 2.306 2.336; −0.300 −0.278 −0.258 2.302 |
| VASP | supercell | pbesol | 300 eV | 88 | one point | +2 | −764.74021 | −0.343 −0.337 1.968 2.239; −0.319 −0.278 −0.259 1.976 |
| VASP | supercell | pbesol | 300 eV | 88 | one point | +2 | −764.74670 | −0.338 −0.328 1.992 2.235; −0.315 −0.275 −0.251 2.002 |
| VASP | supercell | r2scan+rvv10 | 420 eV | 88 | one point |  | −942.55889 | −0.841 −0.838 2.171 2.196 |
| VASP | supercell | r2scan+rvv10 | 420 eV | 88 | one point | -1 | −934.19568 | −0.884 −0.862 2.087 2.117 |
| VASP | supercell | r2scan+rvv10 | 420 eV | 88 | one point | +1 | −933.29251 | −0.881 −0.862 1.739 2.023 |
| VASP | supercell | r2scan+rvv10 | 420 eV | 88 | one point | +2 | −932.66797 | −0.886 −0.838 1.750 1.875; −0.883 −0.835 −0.433 1.772 |
| VASP | supercell distorted for a carrier | pbesol | 300 eV | 88 | one point | -1 | −764.36666 | −0.069 0.408 2.247 2.294 |
| VASP | supercell distorted for a carrier | pbesol | 300 eV | 88 | one point | -1 | −764.20206 | 0.340 0.790 2.254 2.271 |
| VASP | supercell distorted for a carrier | pbesol | 300 eV | 88 | one point | -1 | −764.14953 | 0.245 0.838 2.252 2.290 |
| VASP | supercell distorted for a carrier | pbesol | 300 eV | 88 | one point | -1 | −764.45697 | −0.124 0.300 2.259 2.300 |
| VASP | supercell distorted for a carrier | r2scan+rvv10 | 420 eV | 88 | one point | -1 | −933.49657 | −0.167 0.268 2.004 2.034 |
| VASP | supercell distorted for a carrier | r2scan+rvv10 | 420 eV | 88 | one point | -1 | −933.46046 | −0.203 0.307 1.992 2.043 |
| VASP | supercell | pbesol | 300 eV | 88 | one point | -1 | −764.84695 | −0.261 −0.241 2.328 2.351 |
| VASP | supercell | pbesol | 300 eV | 88 | one point | -1 | −764.84748 | −0.260 −0.241 2.324 2.352 |
| VASP | supercell | pbesol | 300 eV | 88 | one point |  | −770.65237 | −0.220 −0.217 2.389 2.425 |
| VASP | supercell | hse06 | 420 eV | 88 | one point | +2 | −907.88885 | −1.522 −1.466 2.196 2.311; −1.520 −1.464 0.176 2.214 |
| VASP | supercell | hse06 | 420 eV | 88 | one point |  | −914.34550 | −1.487 −1.482 2.596 2.631 |
| VASP | supercell | hse06 | 420 eV | 88 | one point | +1 | −908.39811 | −1.525 −1.511 2.225 2.450 |
| VASP | supercell | hse06 | 420 eV | 88 | one point | -1 | −909.05690 | −1.528 −1.503 2.517 2.544 |
| VASP | supercell | hse06 | 420 eV | 88 | one point |  | −908.13966 | −1.526 −1.506 2.536 2.563; −1.517 −1.500 −0.047 2.528 |
